# Self-consistent phonons for ErAsO4: ErAs3O9

Its self-consistent runs, the preliminary ones and those for corrections included. Energies and band edges depend on the cutoff and k-points, and different programs and functionals share no zero. A gap that is reported also takes in k-points off these meshes
| Program | Functional | Cutoff (eV) | Cell | Å³/atom | k-points | Energy (eV) | Band edges on its mesh (eV) | Pressure (GPa) | Largest force (eV/Å) |
| --- | --- | --- | --- | --- | --- | --- | --- | --- | --- |
| Our DFT code | pbesol (4f in the core) | 500 | Er2As2O8 | 11.260 | 14 | −30728.59525 | 9.2341 13.2403 | 1.159 | 0.3933 |
| Our DFT code | pbesol (4f in the core) | 500 | Er2As2O8 | 11.255 | 14 | −30728.61222 | 9.2485 13.1021 | −0.000 | 0.0007 |
| Our DFT code | pbesol (4f in the core) | 500 | Er2As2O8 | 11.255 | 49 | −30728.61227 | 9.2485 13.1021 | 0.000 | 0.0007 |
| Our DFT code | pbesol (4f in the core) | 500 | Er2As2O8 | 11.255 | 32 | −30728.61227 | 9.2336 13.3457 | −0.000 | 0.0007 |
| Our DFT code | pbesol (4f in the core) | 500 | Er16As16O64 | 11.503 | 4 | −245817.20956 | 9.4676 12.5847 | −0.189 | 6.3036 |
| Our DFT code | pbesol (4f in the core) | 500 | Er16As16O64 | 11.503 | 4 | −245817.67284 | 9.5644 12.4581 | −0.917 | 5.4052 |
| Our DFT code | pbesol (4f in the core) | 500 | Er16As16O64 | 11.503 | 4 | −245817.36510 | 9.6169 12.2516 | −0.704 | 4.8905 |
| Our DFT code | pbesol (4f in the core) | 500 | Er16As16O64 | 11.503 | 4 | −245817.08048 | 9.3495 12.3347 | −1.063 | 5.6412 |
| Our DFT code | pbesol (4f in the core) | 500 | Er16As16O64 | 11.503 | 4 | −245819.33247 | 9.4938 12.5739 | −0.520 | 4.6710 |
| Our DFT code | pbesol (4f in the core) | 500 | Er16As16O64 | 11.503 | 4 | −245816.98741 | 9.3627 12.3441 | −0.600 | 7.3118 |
| Our DFT code | pbesol (4f in the core) | 500 | Er16As16O64 | 11.503 | 4 | −245817.31874 | 9.3856 12.4638 | −1.154 | 5.4035 |
| Our DFT code | pbesol (4f in the core) | 500 | Er16As16O64 | 11.503 | 4 | −245817.42383 | 9.3577 12.3042 | −2.018 | 4.4307 |
| Our DFT code | pbesol (4f in the core) | 500 | Er16As16O64 | 11.503 | 4 | −245816.73960 | 9.4212 12.4300 | −0.228 | 5.4214 |
| Our DFT code | pbesol (4f in the core) | 500 | Er16As16O64 | 11.503 | 4 | −245816.46028 | 9.4523 12.4437 | 0.805 | 8.2200 |
| Our DFT code | pbesol (4f in the core) | 500 | Er16As16O64 | 11.503 | 4 | −245816.33501 | 9.3494 12.3427 | −0.398 | 6.3978 |
| Our DFT code | pbesol (4f in the core) | 500 | Er16As16O64 | 11.503 | 4 | −245817.77931 | 9.3749 12.6275 | 0.381 | 5.3648 |
